# A search for the first reaction for S2: Ce3Sc5Al8O24

Its self-consistent runs, the preliminary ones and those for corrections included. Energies and band edges depend on the program, functional, cutoff and k-points
| Program | Functional | Cutoff (eV) | Cell | Å³/atom | k-points | Energy (eV) | Pressure (GPa) | Largest force (eV/Å) |
| --- | --- | --- | --- | --- | --- | --- | --- | --- |
| VASP | r2scan+rvv10 (spin) | 500 | Al4O6 | 8.514 | 13 | −95.09788 |  | 0.0292 |
| VASP | r2scan+rvv10 | 600 | Al4O6 | 8.441 | 10 | −95.10422 | 0.030 | 0.0027 |
| VASP | r2scan+rvv10 | 600 | Al4O6 | 8.441 | 32 | −95.10554 | 0.064 | 0.0028 |
| VASP | r2scan+rvv10 (spin) | 500 | Sc6Al2O12 | 11.014 | 6 | −239.67618 |  | 0.1189 |
| VASP | r2scan+rvv10 | 600 | Sc6Al2O12 | 10.898 | 6 | −239.73476 | 0.063 | 0.0098 |
| VASP | r2scan+rvv10 | 600 | Sc6Al2O12 | 10.898 | 20 | −239.73561 | 0.031 | 0.0108 |
| VASP | r2scan+rvv10 | 600 | O1H2 | 650.000 | 1 | −15.06425 | −0.002 | 0.0013 |
| VASP | r2scan+rvv10 | 600 | O1H2 | 650.000 | 1 | −15.06427 | −0.002 | 0.0012 |
| VASP | r2scan+rvv10 (spin) | 500 | H24O12 | 7.553 | 6 | −189.25167 |  | 0.1471 |
| VASP | r2scan+rvv10 | 600 | H24O12 | 7.623 | 6 | −189.36414 | 0.038 | 0.0126 |
| VASP | r2scan+rvv10 | 600 | H24O12 | 7.623 | 16 | −189.36403 | −0.232 | 0.0126 |
| VASP | r2scan+rvv10 (spin) | 500 | H24O12 | 7.799 | 6 | −189.14530 |  | 0.1302 |
| VASP | r2scan+rvv10 | 600 | H24O12 | 7.701 | 6 | −189.29033 | 0.054 | 0.0072 |
| VASP | r2scan+rvv10 | 600 | H24O12 | 7.701 | 18 | −189.29000 | −0.189 | 0.0077 |
| VASP | r2scan+rvv10 (spin) | 500 | H8O4 | 6.227 | 12 | −63.04217 |  | 0.1829 |
| VASP | r2scan+rvv10 | 600 | H8O4 | 6.065 | 12 | −63.09342 | 0.128 | 0.0228 |
| VASP | r2scan+rvv10 | 600 | H8O4 | 6.065 | 40 | −63.09322 | −0.156 | 0.0229 |
| VASP | r2scan+rvv10 (spin) | 500 | Sc16O24 | 11.878 | 4 | −512.31870 |  | 0.0277 |
| VASP | r2scan+rvv10 | 600 | Sc16O24 | 11.799 | 3 | −512.43558 | 0.030 | 0.0024 |
| VASP | r2scan+rvv10 | 600 | Sc16O24 | 11.799 | 8 | −512.43739 | 0.024 | 0.0014 |
| VASP | r2scan+rvv10 (spin) | 500 | Al4H4O8 | 7.366 | 18 | −127.34378 |  | 0.1773 |
| VASP | r2scan+rvv10 | 600 | Al4H4O8 | 7.278 | 12 | −127.36646 | 0.028 | 0.0210 |
| VASP | r2scan+rvv10 | 600 | Al4H4O8 | 7.278 | 42 | −127.36752 | 0.033 | 0.0212 |
